# Thermal expansion and heat capacity: Li2Pb3XeO9, polymorph S667

The nominal charges in Li2Pb3XeO9 are Li +1, Pb +4, Xe +4 and O -2.

The phonons here are calculated in the learned interatomic potential that was used for the structure search.

## Polymorph S667

The structure (P1, 30 atoms) was taken from DFT and relaxed again in the learned potential, since phonons need a structure at rest in the forces that are used. Its volume went from 19.127 to 20.480 Å³ per atom, a change of 7.1%, and the furthest that an atom moved within the cell was 1.146 Å. The conventional cell is then a = 5.438, b = 8.006 and c = 14.968 Å, with α = 84.6°, β = 80.8° and γ = 73.0°.

The force constants come from moving each of the 30 atoms of the primitive cell by ±0.02 Å along three axes, in a supercell of 1980 atoms whose shortest repeat is 36.2 Å. On a mesh of 14×8×4 wave vectors, which avoids Γ, the frequencies reach 47.70 THz and average 8.60 THz. As interpolated, the lowest is imaginary, at 0.07i THz, and the 0.03% of the modes that are imaginary or under 0.1 THz are left out of every sum.

The softest interpolated modes were calculated again in supercells that hold their wave vectors, which are given in the conventional cell's reciprocal axes.

| q | Atoms in the supercell | Lowest mode as interpolated (THz) | Calculated directly (THz) |
| --- | --- | --- | --- |
| (2/21, 1/21, −1/21) | 630 | 0.11i | 0.13 |
| (−1/8, 0, 1/8) | 240 | 0.07i | 0.19 |

The harmonic modes give the following.

| T (K) | Heat capacity at a fixed cell (J/(K mol of atoms)) | Vibrational entropy (J/(K mol of atoms)) |
| --- | --- | --- |
| 50 | 8.69 | 7.71 |
| 100 | 13.15 | 15.24 |
| 150 | 16.18 | 21.18 |
| 200 | 18.32 | 26.14 |
| 250 | 19.77 | 30.40 |
| 300 | 20.78 | 34.10 |
| 350 | 21.50 | 37.36 |
| 400 | 22.04 | 40.27 |
| 450 | 22.46 | 42.89 |
| 500 | 22.79 | 45.27 |
| 600 | 23.29 | 49.47 |
| 700 | 23.63 | 53.09 |
| 800 | 23.89 | 56.26 |
| 900 | 24.07 | 59.09 |
| 1000 | 24.22 | 61.63 |

As a test, six supercells were drawn from the harmonic phonons' own distribution of displacements, with zero-point motion. This is the rms force that the harmonic constants miss in them, as a share of the whole, at the first of 100, 300 and 600 K where it passes 40%. The test's supercell is smaller than the phonons', and has harmonic constants of its own. A large share need not shift an element's mean frequency much.

| T (K) | All atoms of S667 | Li | O | Xe | Pb |
| --- | --- | --- | --- | --- | --- |
| 100 | 78% | 28% | 80% | 51% | 20% |

Polymorph S667's thermal expansion couldn't be calculated. To first order, warming to 300 K would strain it by 2.8% in the mean and 7.8% along one direction, and that theory is used only up to 1.7% and 3%. On the 14×8×4 mesh that gives the expansion, which can miss softer modes between its points, its lowest interpolated branch reaches 0.07i THz, and so soft a branch can make the strains from warming far too large. For these phonons DFT's structure of S667 was relaxed afresh in the learned potential, which changed it by 7.1% in volume and up to 1.15 Å in an atom's place. The phonons are those of the result, which can differ from the search's structure too. With the force constants interpolated between the supercell's own wave vectors, S667 has imaginary modes down to 0.11i THz, which are left out of any sum that meets them. At q = (2/21, 1/21, −1/21) in the conventional cell's reciprocal axes, interpolation gives 0.11i THz, and a supercell that holds that wave vector gives 0.13 THz. So that mode is an artefact of the interpolation. The potential has no spins, so magnetic order, its heat capacity and its coupling to the lattice are left out. In S667 78% of the rms force at 100 K isn't harmonic, so its values at that temperature and above are rough. No separate long-range electric term is added to the phonons, so the splitting of longitudinal from transverse optical modes is missing at Γ and rough near it. Values above room temperature assume that the phase survives.
